# A comparison of methods: Ho2Re3H18 (part 2 of 2)

The nominal charges in Ho2Re3H18 are Ho +3, Re +4 and H -1.

VASP's OUTCAR for polymorph S7, relaxed in r2SCAN+rVV10
  FREE ENERGIE OF THE ION-ELECTRON SYSTEM (eV)
  ---------------------------------------------------
  free  energy   TOTEN  =      -586.12885880 eV
  energy  without entropy=     -586.12885880  energy(sigma->0) =     -586.12885880
  in kB      -5.98586    -6.27463    -6.03436    -0.17414    -0.08575     0.08485
  external pressure =       -6.10 kB  Pullay stress =        0.00 kB
 VOLUME and BASIS-vectors are now :
 -----------------------------------------------------------------------------
  energy-cutoff  :      600.00
  volume of cell :      344.38
      direct lattice vectors                 reciprocal lattice vectors
     4.708677632  0.006326136  0.010179879     0.212429872 -0.059656111  0.011160013
     2.323420146  8.269158657 -0.023118338    -0.000087365  0.120858836 -0.034695399
     0.248298060  2.537839746  8.839750209    -0.000244863  0.000384779  0.113021779
  length of vectors
     4.708692886  8.589400475  9.200188382     0.220929509  0.125740353  0.113022699

VASP's OUTCAR for polymorph S6, relaxed in r2SCAN+D3(BJ)
  FREE ENERGIE OF THE ION-ELECTRON SYSTEM (eV)
  ---------------------------------------------------
  free  energy   TOTEN  =      -593.19025984 eV
  energy  without entropy=     -593.19025984  energy(sigma->0) =     -593.19025984
 Edisp (eV)   -3.33787
  in kB      -5.60341    -5.46178    -5.21731     0.08892     0.23756     0.06770
  external pressure =       -5.43 kB  Pullay stress =        0.00 kB
 VOLUME and BASIS-vectors are now :
 -----------------------------------------------------------------------------
  energy-cutoff  :      600.00
  volume of cell :      356.22
      direct lattice vectors                 reciprocal lattice vectors
     6.242099901  0.001767110 -0.002879088     0.160206448 -0.049882371 -0.022053870
     1.860986960  5.976923051 -0.000044539    -0.000056716  0.167327676 -0.020262995
     1.674566904  1.156815747  9.548061328     0.000048308 -0.000014261  0.104726558
  length of vectors
     6.242100815  6.259942622  9.762575076     0.169235723  0.168550121  0.104726571

VASP's OUTCAR for polymorph S6, relaxed in r2SCAN+D4
  FREE ENERGIE OF THE ION-ELECTRON SYSTEM (eV)
  ---------------------------------------------------
  free  energy   TOTEN  =      -592.45945608 eV
  energy  without entropy=     -592.45945608  energy(sigma->0) =     -592.45945608
  Edisp (eV):   -2.58788
  in kB      -6.48655    -6.23003    -5.60133     0.05264     0.10345     0.07808
  external pressure =       -6.11 kB  Pullay stress =        0.00 kB
 VOLUME and BASIS-vectors are now :
 -----------------------------------------------------------------------------
  energy-cutoff  :      600.00
  volume of cell :      358.65
      direct lattice vectors                 reciprocal lattice vectors
     6.258958068  0.003140370 -0.005834899     0.159775529 -0.049808229 -0.021950407
     1.867322257  5.991068620 -0.002374238    -0.000102578  0.166939103 -0.020185603
     1.674837807  1.157525224  9.564461187     0.000097447  0.000011054  0.104535318
  length of vectors
     6.258961576  6.275332761  9.778745529     0.168792475  0.168155087  0.104535364

VASP's OUTCAR for polymorph S6, relaxed in r2SCAN+rVV10
  FREE ENERGIE OF THE ION-ELECTRON SYSTEM (eV)
  ---------------------------------------------------
  free  energy   TOTEN  =      -586.23787680 eV
  energy  without entropy=     -586.23787680  energy(sigma->0) =     -586.23787680
  in kB      -6.16775    -5.95665    -5.46725     0.16483     0.11293    -0.18889
  external pressure =       -5.86 kB  Pullay stress =        0.00 kB
 VOLUME and BASIS-vectors are now :
 -----------------------------------------------------------------------------
  energy-cutoff  :      600.00
  volume of cell :      358.36
      direct lattice vectors                 reciprocal lattice vectors
     6.258306765  0.033693595 -0.022567335     0.159969779 -0.048939495 -0.022554663
     1.831834421  5.997655205 -0.021462070    -0.000973215  0.166955280 -0.020620711
     1.711113380  1.189999322  9.554053933     0.000375673  0.000259447  0.104568013
  length of vectors
     6.258438153  6.271199720  9.778750121     0.168802006  0.168226712  0.104569010

VASP's OUTCAR for polymorph S2, relaxed in r2SCAN+D3(BJ)
  FREE ENERGIE OF THE ION-ELECTRON SYSTEM (eV)
  ---------------------------------------------------
  free  energy   TOTEN  =      -593.23363472 eV
  energy  without entropy=     -593.23363472  energy(sigma->0) =     -593.23363472
 Edisp (eV)   -3.34175
  in kB      -7.93989    -7.26299    -6.80523    -0.05490     0.02974     0.04035
  external pressure =       -7.34 kB  Pullay stress =        0.00 kB
 VOLUME and BASIS-vectors are now :
 -----------------------------------------------------------------------------
  energy-cutoff  :      600.00
  volume of cell :      355.84
      direct lattice vectors                 reciprocal lattice vectors
     6.137633499  0.002619062 -0.000996459     0.162947203 -0.050882287 -0.023133294
     1.871958654  5.994627737  0.000434700    -0.000074982  0.166841137 -0.023329557
     1.795779406  1.353323548  9.672510684     0.000016790 -0.000012740  0.103384439
  length of vectors
     6.137634138  6.280110756  9.930446678     0.172267082  0.168464354  0.103384441

VASP's OUTCAR for polymorph S2, relaxed in r2SCAN+D4
  FREE ENERGIE OF THE ION-ELECTRON SYSTEM (eV)
  ---------------------------------------------------
  free  energy   TOTEN  =      -592.49870018 eV
  energy  without entropy=     -592.49870018  energy(sigma->0) =     -592.49870018
  Edisp (eV):   -2.59369
  in kB      -6.36649    -5.44406    -5.07784     0.12921     0.27532     0.30551
  external pressure =       -5.63 kB  Pullay stress =        0.00 kB
 VOLUME and BASIS-vectors are now :
 -----------------------------------------------------------------------------
  energy-cutoff  :      600.00
  volume of cell :      357.78
      direct lattice vectors                 reciprocal lattice vectors
     6.152941995 -0.000085297 -0.001512722     0.162517499 -0.050773126 -0.023088962
     1.873980986  5.999123121 -0.001712106    -0.000003400  0.166685461 -0.023226337
     1.798852572  1.350521773  9.691852273     0.000025365  0.000021521  0.103171745
  length of vectors
     6.152942182  6.285004844  9.949461298     0.171822431  0.168295888  0.103171750

VASP's OUTCAR for polymorph S2, relaxed in r2SCAN+rVV10
  FREE ENERGIE OF THE ION-ELECTRON SYSTEM (eV)
  ---------------------------------------------------
  free  energy   TOTEN  =      -586.27737891 eV
  energy  without entropy=     -586.27737891  energy(sigma->0) =     -586.27737891
  in kB      -6.99960    -6.35577    -5.79900     0.13674     0.05991    -0.02664
  external pressure =       -6.38 kB  Pullay stress =        0.00 kB
 VOLUME and BASIS-vectors are now :
 -----------------------------------------------------------------------------
  energy-cutoff  :      600.00
  volume of cell :      357.69
      direct lattice vectors                 reciprocal lattice vectors
     6.150168989  0.008751754 -0.007464142     0.162640874 -0.050537224 -0.023235083
     1.864660760  6.007225396 -0.013705157    -0.000265559  0.166494804 -0.023594200
     1.810240748  1.374803996  9.681065497     0.000125021  0.000196737  0.103243099
  length of vectors
     6.150179745  6.289984463  9.944349489     0.171889307  0.168158486  0.103243363

VASP's OUTCAR for polymorph S9, relaxed in r2SCAN+D3(BJ)
  FREE ENERGIE OF THE ION-ELECTRON SYSTEM (eV)
  ---------------------------------------------------
  free  energy   TOTEN  =      -593.15279517 eV
  energy  without entropy=     -593.15279517  energy(sigma->0) =     -593.15279517
 Edisp (eV)   -3.36269
  in kB      -5.62136    -5.74888    -5.66554     0.06050     0.04984    -0.03086
  external pressure =       -5.68 kB  Pullay stress =        0.00 kB
 VOLUME and BASIS-vectors are now :
 -----------------------------------------------------------------------------
  energy-cutoff  :      600.00
  volume of cell :      353.67
      direct lattice vectors                 reciprocal lattice vectors
     7.013152199  0.000855843 -0.000070798     0.142597595 -0.073067097 -0.055036110
     3.488925545  6.808623409  0.000473264    -0.000018071  0.146882837 -0.014521772
     3.234324984  0.732729921  7.407291673     0.000001364 -0.000010083  0.135002511
  length of vectors
     7.013152251  7.650487201  8.115769906     0.169416198  0.147598950  0.135002511

VASP's OUTCAR for polymorph S9, relaxed in r2SCAN+D4
  FREE ENERGIE OF THE ION-ELECTRON SYSTEM (eV)
  ---------------------------------------------------
  free  energy   TOTEN  =      -592.42098901 eV
  energy  without entropy=     -592.42098901  energy(sigma->0) =     -592.42098901
  Edisp (eV):   -2.61673
  in kB      -3.87528    -3.85223    -4.26431    -0.17741    -0.01670     0.10599
  external pressure =       -4.00 kB  Pullay stress =        0.00 kB
 VOLUME and BASIS-vectors are now :
 -----------------------------------------------------------------------------
  energy-cutoff  :      600.00
  volume of cell :      355.56
      direct lattice vectors                 reciprocal lattice vectors
     7.020628507  0.003029695 -0.001785665     0.142454904 -0.072938279 -0.054891469
     3.494754914  6.825549499  0.000020842    -0.000066928  0.146542663 -0.014502502
     3.236188338  0.735871209  7.420783788     0.000034279 -0.000017963  0.134743487
  length of vectors
     7.020629388  7.668209561  8.129111478     0.169193575  0.147258545  0.134743493

VASP's OUTCAR for polymorph S9, relaxed in r2SCAN+rVV10
  FREE ENERGIE OF THE ION-ELECTRON SYSTEM (eV)
  ---------------------------------------------------
  free  energy   TOTEN  =      -586.20018181 eV
  energy  without entropy=     -586.20018181  energy(sigma->0) =     -586.20018181
  in kB      -5.40065    -5.78382    -5.80866     0.20419     0.28506    -0.18580
  external pressure =       -5.66 kB  Pullay stress =        0.00 kB
 VOLUME and BASIS-vectors are now :
 -----------------------------------------------------------------------------
  energy-cutoff  :      600.00
  volume of cell :      355.55
      direct lattice vectors                 reciprocal lattice vectors
     7.024610724  0.008091995  0.013962480     0.142549213 -0.072672896 -0.054765501
     3.485916940  6.825273952  0.016475566    -0.000140515  0.146620503 -0.014280525
     3.224012314  0.726531199  7.427692307    -0.000267650 -0.000188613  0.134765941
  length of vectors
     7.024629261  7.663958042  8.129742677     0.169117971  0.147314375  0.134766339

VASP's OUTCAR for HoH3, relaxed in r2SCAN+D3(BJ)
  FREE ENERGIE OF THE ION-ELECTRON SYSTEM (eV)
  ---------------------------------------------------
  free  energy   TOTEN  =      -278.59068037 eV
  energy  without entropy=     -278.59060991  energy(sigma->0) =     -278.59064514
 Edisp (eV)   -1.83024
  in kB      -0.36979    -0.36979    -3.13763    -0.00000     0.00000    -0.00000
  external pressure =       -1.29 kB  Pullay stress =        0.00 kB
 VOLUME and BASIS-vectors are now :
 -----------------------------------------------------------------------------
  energy-cutoff  :      600.00
  volume of cell :      218.48
      direct lattice vectors                 reciprocal lattice vectors
     6.227854443 -0.000000000  0.000000000     0.160568942  0.092704522  0.000000000
    -3.113927222  5.393480159  0.000000000     0.000000000  0.185409044  0.000000000
     0.000000000  0.000000000  6.504386566     0.000000000  0.000000000  0.153742400
  length of vectors
     6.227854443  6.227854443  6.504386566     0.185409044  0.185409044  0.153742400

VASP's OUTCAR for HoH3, relaxed in r2SCAN+D4
  FREE ENERGIE OF THE ION-ELECTRON SYSTEM (eV)
  ---------------------------------------------------
  free  energy   TOTEN  =      -278.47210640 eV
  energy  without entropy=     -278.47205982  energy(sigma->0) =     -278.47208311
  Edisp (eV):   -1.71325
  in kB      -0.40732    -0.40732    -3.22496     0.00000     0.00000     0.00000
  external pressure =       -1.35 kB  Pullay stress =        0.00 kB
 VOLUME and BASIS-vectors are now :
 -----------------------------------------------------------------------------
  energy-cutoff  :      600.00
  volume of cell :      218.47
      direct lattice vectors                 reciprocal lattice vectors
     6.227001999 -0.000000000  0.000000000     0.160590923  0.092717213  0.000000000
    -3.113500999  5.392741921  0.000000000     0.000000000  0.185434426  0.000000000
     0.000000000  0.000000000  6.505923905     0.000000000  0.000000000  0.153706071
  length of vectors
     6.227001999  6.227001999  6.505923905     0.185434426  0.185434426  0.153706071

VASP's OUTCAR for HoH3, relaxed in r2SCAN+rVV10
  FREE ENERGIE OF THE ION-ELECTRON SYSTEM (eV)
  ---------------------------------------------------
  free  energy   TOTEN  =      -275.10160347 eV
  energy  without entropy=     -275.10158795  energy(sigma->0) =     -275.10159571
  in kB      -0.44801    -0.44801    -3.08227     0.00000     0.00000     0.00000
  external pressure =       -1.33 kB  Pullay stress =        0.00 kB
 VOLUME and BASIS-vectors are now :
 -----------------------------------------------------------------------------
  energy-cutoff  :      600.00
  volume of cell :      220.08
      direct lattice vectors                 reciprocal lattice vectors
     6.242757049 -0.000000000  0.000000000     0.160185635  0.092483219 -0.000000000
    -3.121378525  5.406386194  0.000000000     0.000000000  0.184966439 -0.000000000
     0.000000000  0.000000000  6.520862533    -0.000000000 -0.000000000  0.153353946
  length of vectors
     6.242757049  6.242757049  6.520862533     0.184966439  0.184966439  0.153353946

VASP's OUTCAR for Re, relaxed in r2SCAN+D3(BJ)
  FREE ENERGIE OF THE ION-ELECTRON SYSTEM (eV)
  ---------------------------------------------------
  free  energy   TOTEN  =      -108.83309766 eV
  energy  without entropy=     -108.82626815  energy(sigma->0) =     -108.82968291
 Edisp (eV)   -0.62124
  in kB     -17.98104   -17.98104     8.85260     0.00000    -0.00000    -0.00000
  external pressure =       -9.04 kB  Pullay stress =        0.00 kB
 VOLUME and BASIS-vectors are now :
 -----------------------------------------------------------------------------
  energy-cutoff  :      600.00
  volume of cell :       29.11
      direct lattice vectors                 reciprocal lattice vectors
     2.752467017 -0.000000000  0.000000000     0.363310439  0.209757380 -0.000000000
    -1.376233508  2.383706359  0.000000000     0.000000000  0.419514759 -0.000000000
     0.000000000  0.000000000  4.437091736    -0.000000000 -0.000000000  0.225372848
  length of vectors
     2.752467017  2.752467017  4.437091736     0.419514759  0.419514759  0.225372848

VASP's OUTCAR for Re, relaxed in r2SCAN+D4
  FREE ENERGIE OF THE ION-ELECTRON SYSTEM (eV)
  ---------------------------------------------------
  free  energy   TOTEN  =      -108.65091011 eV
  energy  without entropy=     -108.64399999  energy(sigma->0) =     -108.64745505
  Edisp (eV):   -0.43712
  in kB     -19.35961   -19.35961     8.19993    -0.00000     0.00000     0.00000
  external pressure =      -10.17 kB  Pullay stress =        0.00 kB
 VOLUME and BASIS-vectors are now :
 -----------------------------------------------------------------------------
  energy-cutoff  :      600.00
  volume of cell :       29.23
      direct lattice vectors                 reciprocal lattice vectors
     2.756250208 -0.000000000  0.000000000     0.362811764  0.209469470 -0.000000000
    -1.378125104  2.386982699  0.000000000     0.000000000  0.418938939 -0.000000000
     0.000000000  0.000000000  4.442209000    -0.000000000 -0.000000000  0.225113226
  length of vectors
     2.756250208  2.756250208  4.442209000     0.418938939  0.418938939  0.225113226

VASP's OUTCAR for H, relaxed in r2SCAN+D3(BJ)
  FREE ENERGIE OF THE ION-ELECTRON SYSTEM (eV)
  ---------------------------------------------------
  free  energy   TOTEN  =       -13.84336383 eV
  energy  without entropy=      -13.84336383  energy(sigma->0) =      -13.84336383
 Edisp (eV)   -0.03584
  in kB      -3.73473    -3.93128    -3.83611     0.00000    -0.00000     0.00000
  external pressure =       -3.83 kB  Pullay stress =        0.00 kB
 VOLUME and BASIS-vectors are now :
 -----------------------------------------------------------------------------
  energy-cutoff  :      600.00
  volume of cell :       50.56
      direct lattice vectors                 reciprocal lattice vectors
     2.355718563 -2.298507801  0.000000000     0.212249463 -0.217532435  0.000000000
     2.355718563  2.298507801  0.000000000     0.212249463  0.217532435 -0.000000000
     0.000000000  0.000000000  4.668478973    -0.000000000  0.000000000  0.214202528
  length of vectors
     3.291283649  3.291283649  4.668478973     0.303924654  0.303924654  0.214202528

VASP's OUTCAR for H, relaxed in r2SCAN+D4
  FREE ENERGIE OF THE ION-ELECTRON SYSTEM (eV)
  ---------------------------------------------------
  free  energy   TOTEN  =       -13.83898324 eV
  energy  without entropy=      -13.83898324  energy(sigma->0) =      -13.83898324
  Edisp (eV):   -0.03030
  in kB      -3.68216    -3.80678    -3.74672     0.00000    -0.00000     0.00000
  external pressure =       -3.75 kB  Pullay stress =        0.00 kB
 VOLUME and BASIS-vectors are now :
 -----------------------------------------------------------------------------
  energy-cutoff  :      600.00
  volume of cell :       52.64
      direct lattice vectors                 reciprocal lattice vectors
     2.392096474 -2.323066699  0.000000000     0.209021670 -0.215232735  0.000000000
     2.392096474  2.323066699  0.000000000     0.209021670  0.215232735 -0.000000000
     0.000000000  0.000000000  4.736097976    -0.000000000  0.000000000  0.211144281
  length of vectors
     3.334481134  3.334481134  4.736097976     0.300025314  0.300025314  0.211144281

VASP's OUTCAR for H2 gas, relaxed in r2SCAN+D3(BJ)
  FREE ENERGIE OF THE ION-ELECTRON SYSTEM (eV)
  ---------------------------------------------------
  free  energy   TOTEN  =        -6.90710176 eV
  energy  without entropy=       -6.90710176  energy(sigma->0) =       -6.90710176
 Edisp (eV)   -0.00060
  in kB      -0.06120    -0.06067    -0.05795     0.00000     0.00003     0.00007
  external pressure =       -0.06 kB  Pullay stress =        0.00 kB
 VOLUME and BASIS-vectors are now :
 -----------------------------------------------------------------------------
  energy-cutoff  :      600.00
  volume of cell :     1541.11
      direct lattice vectors                 reciprocal lattice vectors
    11.018440000  0.000000000  0.000000000     0.090756949 -0.000000000 -0.000000000
     0.000000000 11.334060000  0.000000000    -0.000000000  0.088229637 -0.000000000
     0.000000000  0.000000000 12.340380000     0.000000000 -0.000000000  0.081034782
  length of vectors
    11.018440000 11.334060000 12.340380000     0.090756949  0.088229637  0.081034782

VASP's OUTCAR for H2 gas, relaxed in r2SCAN+D4
  FREE ENERGIE OF THE ION-ELECTRON SYSTEM (eV)
  ---------------------------------------------------
  free  energy   TOTEN  =        -6.90701610 eV
  energy  without entropy=       -6.90701610  energy(sigma->0) =       -6.90701610
  Edisp (eV):   -0.00051
  in kB      -0.06120    -0.06067    -0.05812     0.00000     0.00004     0.00007
  external pressure =       -0.06 kB  Pullay stress =        0.00 kB
 VOLUME and BASIS-vectors are now :
 -----------------------------------------------------------------------------
  energy-cutoff  :      600.00
  volume of cell :     1541.11
      direct lattice vectors                 reciprocal lattice vectors
    11.018440000  0.000000000  0.000000000     0.090756949 -0.000000000 -0.000000000
     0.000000000 11.334060000  0.000000000    -0.000000000  0.088229637 -0.000000000
     0.000000000  0.000000000 12.340380000     0.000000000 -0.000000000  0.081034782
  length of vectors
    11.018440000 11.334060000 12.340380000     0.090756949  0.088229637  0.081034782

VASP's OUTCAR for H2 gas, relaxed in r2SCAN+rVV10
  FREE ENERGIE OF THE ION-ELECTRON SYSTEM (eV)
  ---------------------------------------------------
  free  energy   TOTEN  =        -6.8166206694 eV
  energy  without entropy=       -6.8166206694  energy(sigma->0) =       -6.81662067
  in kB       -0.0612487     -0.0607115     -0.0563294     -0.0000011     -0.0000455      0.0001158
  external PRESSURE =      -0.0594299 kB  Pullay stress =       0.0000000 kB
 VOLUME and BASIS-vectors are now :
 -----------------------------------------------------------------------------
  energy-cutoff  :      600.00
  volume of cell :     1541.11
      direct lattice vectors                 reciprocal lattice vectors
    11.018440000  0.000000000  0.000000000     0.090756949 -0.000000000 -0.000000000
     0.000000000 11.334060000  0.000000000     0.000000000  0.088229637 -0.000000000
     0.000000000  0.000000000 12.340380000     0.000000000 -0.000000000  0.081034782
  length of vectors
    11.018440000 11.334060000 12.340380000     0.090756949  0.088229637  0.081034782

VASP's OUTCAR for Ho4H9, relaxed in r2SCAN+D3(BJ)
  FREE ENERGIE OF THE ION-ELECTRON SYSTEM (eV)
  ---------------------------------------------------
  free  energy   TOTEN  =      -173.72538657 eV
  energy  without entropy=     -173.71472078  energy(sigma->0) =     -173.72005368
 Edisp (eV)   -1.13708
  in kB      -1.74322    -1.74322    -1.65609     0.00000     0.00000    -0.00000
  external pressure =       -1.71 kB  Pullay stress =        0.00 kB
 VOLUME and BASIS-vectors are now :
 -----------------------------------------------------------------------------
  energy-cutoff  :      600.00
  volume of cell :      132.66
      direct lattice vectors                 reciprocal lattice vectors
    -5.096798798  0.000000000  0.000000000    -0.196201584  0.000000000 -0.097910791
    -0.000000000  5.096798798  0.000000000    -0.000000000  0.196201584 -0.097910791
     2.548399399 -2.548399399 -5.106689404    -0.000000000  0.000000000 -0.195821582
  length of vectors
     5.096798798  5.096798798  6.250356443     0.219275135  0.219275135  0.195821582

VASP's OUTCAR for Ho4H9, relaxed in r2SCAN+D4
  FREE ENERGIE OF THE ION-ELECTRON SYSTEM (eV)
  ---------------------------------------------------
  free  energy   TOTEN  =      -173.61163001 eV
  energy  without entropy=     -173.60090352  energy(sigma->0) =     -173.60626676
  Edisp (eV):   -1.02415
  in kB      -2.46715    -2.46715     1.08241     0.00000     0.00000     0.00000
  external pressure =       -1.28 kB  Pullay stress =        0.00 kB
 VOLUME and BASIS-vectors are now :
 -----------------------------------------------------------------------------
  energy-cutoff  :      600.00
  volume of cell :      132.61
      direct lattice vectors                 reciprocal lattice vectors
    -5.103201168 -0.000000000  0.000000000    -0.195955434  0.000000000 -0.098192858
    -0.000000000  5.103201168  0.000000000    -0.000000000  0.195955434 -0.098192858
     2.551600584 -2.551600584 -5.092020038    -0.000000000  0.000000000 -0.196385716
  length of vectors
     5.103201168  5.103201168  6.240993443     0.219181134  0.219181134  0.196385716

VASP's OUTCAR for Ho4H9, relaxed in r2SCAN+rVV10
  FREE ENERGIE OF THE ION-ELECTRON SYSTEM (eV)
  ---------------------------------------------------
  free  energy   TOTEN  =      -171.56961918 eV
  energy  without entropy=     -171.55894818  energy(sigma->0) =     -171.56428368
  in kB      -1.74685    -1.74685    -1.03225     0.00000     0.00000     0.00000
  external pressure =       -1.51 kB  Pullay stress =        0.00 kB
 VOLUME and BASIS-vectors are now :
 -----------------------------------------------------------------------------
  energy-cutoff  :      600.00
  volume of cell :      133.57
      direct lattice vectors                 reciprocal lattice vectors
    -5.109766994  0.000000000  0.000000000    -0.195703640  0.000000000 -0.097734958
    -0.000000000  5.109766994  0.000000000    -0.000000000  0.195703640 -0.097734958
     2.554883497 -2.554883497 -5.115876783    -0.000000000  0.000000000 -0.195469915
  length of vectors
     5.109766994  5.109766994  6.263150535     0.218751084  0.218751084  0.195469915

VASP's OUTCAR for HoH2, relaxed in r2SCAN+D3(BJ)
  FREE ENERGIE OF THE ION-ELECTRON SYSTEM (eV)
  ---------------------------------------------------
  free  energy   TOTEN  =       -42.44993098 eV
  energy  without entropy=      -42.44541872  energy(sigma->0) =      -42.44767485
 Edisp (eV)   -0.26590
  in kB      -1.16426    -1.16426    -1.16426    -0.00000     0.00000     0.00000
  external pressure =       -1.16 kB  Pullay stress =        0.00 kB
 VOLUME and BASIS-vectors are now :
 -----------------------------------------------------------------------------
  energy-cutoff  :      600.00
  volume of cell :       33.45
      direct lattice vectors                 reciprocal lattice vectors
    -0.000000000  2.557267145  2.557267145    -0.195521223  0.195521223  0.195521223
     2.557267145 -0.000000000  2.557267145     0.195521223 -0.195521223  0.195521223
     2.557267145  2.557267145  0.000000000     0.195521223  0.195521223 -0.195521223
  length of vectors
     3.616521879  3.616521879  3.616521879     0.338652692  0.338652692  0.338652692

VASP's OUTCAR for HoH2, relaxed in r2SCAN+D4
  FREE ENERGIE OF THE ION-ELECTRON SYSTEM (eV)
  ---------------------------------------------------
  free  energy   TOTEN  =       -42.42067612 eV
  energy  without entropy=      -42.41616366  energy(sigma->0) =      -42.41841989
  Edisp (eV):   -0.23661
  in kB      -1.23451    -1.23451    -1.23451    -0.00000    -0.00000     0.00000
  external pressure =       -1.23 kB  Pullay stress =        0.00 kB
 VOLUME and BASIS-vectors are now :
 -----------------------------------------------------------------------------
  energy-cutoff  :      600.00
  volume of cell :       33.45
      direct lattice vectors                 reciprocal lattice vectors
    -0.000000000  2.557374365  2.557374365    -0.195513026  0.195513026  0.195513026
     2.557374365 -0.000000000  2.557374365     0.195513026 -0.195513026  0.195513026
     2.557374365  2.557374365  0.000000000     0.195513026  0.195513026 -0.195513026
  length of vectors
     3.616673511  3.616673511  3.616673511     0.338638494  0.338638494  0.338638494

VASP's OUTCAR for HoH2, relaxed in r2SCAN+rVV10
  FREE ENERGIE OF THE ION-ELECTRON SYSTEM (eV)
  ---------------------------------------------------
  free  energy   TOTEN  =       -41.92641596 eV
  energy  without entropy=      -41.92189440  energy(sigma->0) =      -41.92415518
  in kB      -1.26227    -1.26227    -1.26227     0.00000    -0.00000     0.00000
  external pressure =       -1.26 kB  Pullay stress =        0.00 kB
 VOLUME and BASIS-vectors are now :
 -----------------------------------------------------------------------------
  energy-cutoff  :      600.00
  volume of cell :       33.67
      direct lattice vectors                 reciprocal lattice vectors
     0.000000000  2.563020000  2.563020000    -0.195082364  0.195082364  0.195082364
     2.563020000 -0.000000000  2.563020000     0.195082364 -0.195082364  0.195082364
     2.563020000  2.563020000  0.000000000     0.195082364  0.195082364 -0.195082364
  length of vectors
     3.624657645  3.624657645  3.624657645     0.337892566  0.337892566  0.337892566
